# A search for the first reaction for F1-3: KTlV6Ag2Au2O18

Its self-consistent runs, the preliminary ones and those for corrections included. Energies and band edges depend on the cutoff and k-points, and different programs and functionals share no zero
| Program | Functional | Cutoff (eV) | Cell | Å³/atom | k-points | Energy (eV) | Pressure (GPa) | Largest force (eV/Å) |
| --- | --- | --- | --- | --- | --- | --- | --- | --- |
| VASP | r2scan+rvv10 (spin) | 500 | V4Ag4O12 | 12.446 | 9 | −245.12020 |  | 0.6026 |
| VASP | r2scan+rvv10 | 600 | V4Ag4O12 | 12.219 | 6 | −245.32517 | 0.113 | 0.0367 |
| VASP | r2scan+rvv10 | 600 | V4Ag4O12 | 12.219 | 33 | −245.32149 | 0.076 | 0.0368 |
| VASP | r2scan+rvv10 (spin) | 500 | Tl1Au3O6 | 14.588 | 14 | −239.27784 |  | 0.0894 |
| VASP | r2scan+rvv10 | 600 | Tl1Au3O6 | 14.120 | 10 | −239.34087 | −0.021 | 0.0240 |
| VASP | r2scan+rvv10 | 600 | Tl1Au3O6 | 14.120 | 12 | −239.34128 | 0.013 | 0.0030 |
| VASP | r2scan+rvv10 | 600 | Tl1Au3O6 | 14.120 | 46 | −239.34119 | −0.006 | 0.0047 |
| VASP | r2scan+rvv10 (spin) | 500 | K2V6O16 | 13.277 | 9 | −264.77650 |  | 0.9135 |
| VASP | r2scan+rvv10 | 600 | K2V6O16 | 12.805 | 6 | −264.98986 | −0.009 | 0.0389 |
| VASP | r2scan+rvv10 | 600 | K2V6O16 | 12.805 | 26 | −264.98995 | −0.016 | 0.0389 |
| VASP | r2scan+rvv10 (spin) | 500 | K3V5O14 | 14.844 | 8 | −240.78614 |  | 0.8259 |
| VASP | r2scan+rvv10 | 600 | K3V5O14 | 14.301 | 6 | −240.95703 | −0.049 | 0.0113 |
| VASP | r2scan+rvv10 | 600 | K3V5O14 | 14.301 | 16 | −240.95821 | −0.032 | 0.0108 |
| VASP | r2scan+rvv10 (spin) | 500 | V5Tl3O14 | 15.315 | 8 | −367.34995 |  | 0.7893 |
| VASP | r2scan+rvv10 | 600 | V5Tl3O14 | 14.721 | 4 | −367.53461 | 0.025 | 0.0204 |
| VASP | r2scan+rvv10 | 600 | V5Tl3O14 | 14.721 | 16 | −367.53410 | −0.063 | 0.0209 |
| VASP | r2scan+rvv10 (spin) | 500 | V4Ag2O11 | 11.955 | 12 | −200.69829 |  | 0.8824 |
| VASP | r2scan+rvv10 | 600 | V4Ag2O11 | 11.699 | 12 | −200.87329 | −0.044 | 0.0065 |
| VASP | r2scan+rvv10 | 600 | V4Ag2O11 | 11.699 | 51 | −200.87361 | −0.086 | 0.0062 |
| VASP | r2scan+rvv10 (spin) | 500 | V4Ag2O11 | 11.699 | 17 | −200.75972 |  | 0.0136 |
| VASP | r2scan+rvv10 | 500 | V4Ag2O11 | 11.699 | 17 | −200.75972 |  | 0.0140 |
| VASP | r2scan+rvv10 | 600 | V4Ag2O11 | 11.699 | 39 | −200.87349 | −0.094 | 0.0065 |
| VASP | r2scan+rvv10 (spin) | 500 | V6Tl2O16 | 13.567 | 9 | −349.12709 |  | 0.8742 |
| VASP | r2scan+rvv10 | 600 | V6Tl2O16 | 13.100 | 6 | −349.34613 | −0.027 | 0.0093 |
| VASP | r2scan+rvv10 | 600 | V6Tl2O16 | 13.100 | 24 | −349.34712 | −0.021 | 0.0061 |
| VASP | r2scan+rvv10 (spin) | 500 | K2V4Ag2O12 | 14.978 | 9 | −230.82541 |  | 0.5383 |
| VASP | r2scan+rvv10 | 600 | K2V4Ag2O12 | 14.632 | 6 | −231.00873 | −0.020 | 0.0305 |
| VASP | r2scan+rvv10 | 600 | K2V4Ag2O12 | 14.632 | 24 | −231.00840 | −0.026 | 0.0310 |
| VASP | r2scan+rvv10 (spin) | 500 | V4Tl2Ag2O12 | 15.584 | 8 | −315.20590 |  | 0.5841 |
| VASP | r2scan+rvv10 | 600 | V4Tl2Ag2O12 | 15.093 | 6 | −315.42587 | 0.046 | 0.0218 |
| VASP | r2scan+rvv10 | 600 | V4Tl2Ag2O12 | 15.093 | 24 | −315.42715 | 0.036 | 0.0207 |
| VASP | r2scan+rvv10 | 600 | C1O2 | 650.000 | 1 | −25.19197 | −0.000 | 0.0070 |
| VASP | r2scan+rvv10 | 600 | C1O2 | 650.000 | 1 | −25.19197 | −0.000 | 0.0072 |
| VASP | r2scan+rvv10 (spin) | 500 | C4O8 | 17.268 | 4 | −101.83379 |  | 0.3835 |
| VASP | r2scan+rvv10 | 600 | C4O8 | 13.412 | 4 | −102.13508 | −0.073 | 0.0234 |
| VASP | r2scan+rvv10 | 600 | C4O8 | 13.446 | 4 | −102.13466 | −0.009 | 0.0006 |
| VASP | r2scan+rvv10 | 600 | C4O8 | 13.446 | 15 | −102.13500 | −0.185 | 0.0004 |
| VASP | r2scan+rvv10 (spin) | 500 | C4O8 | 14.733 | 6 | −102.00402 |  | 0.3249 |
| VASP | r2scan+rvv10 | 600 | C4O8 | 13.441 | 4 | −102.13432 | −0.038 | 0.0099 |
| VASP | r2scan+rvv10 | 600 | C4O8 | 13.441 | 15 | −102.13514 | −0.208 | 0.0097 |
| VASP | r2scan+rvv10 (spin) | 500 | C2O4 | 14.759 | 18 | −50.96311 |  | 0.3321 |
| VASP | r2scan+rvv10 | 600 | C2O4 | 13.429 | 15 | −51.01568 | −0.078 | 0.0307 |
| VASP | r2scan+rvv10 | 600 | C2O4 | 13.429 | 60 | −51.01582 | −0.232 | 0.0301 |
| VASP | r2scan+rvv10 (spin) | 500 | V6Ag2O16 | 12.396 | 8 | −278.84532 |  | 0.8063 |
| VASP | r2scan+rvv10 | 600 | V6Ag2O16 | 12.107 | 8 | −279.06996 | 0.001 | 0.0063 |
| VASP | r2scan+rvv10 | 600 | V6Ag2O16 | 12.107 | 36 | −279.07089 | −0.020 | 0.0052 |
| VASP | r2scan+rvv10 (spin) | 500 | V6Ag2O16 | 12.107 | 18 | −278.92003 |  | 0.0214 |
| VASP | r2scan+rvv10 | 500 | V6Ag2O16 | 12.107 | 18 | −278.92004 |  | 0.0209 |
| VASP | r2scan+rvv10 | 600 | V6Ag2O16 | 12.107 | 28 | −279.07045 | −0.017 | 0.0051 |
| VASP | r2scan+rvv10 (spin) | 500 | K1Tl1C2O6 | 13.842 | 9 | −129.91619 |  | 0.1228 |
| VASP | r2scan+rvv10 | 600 | K1Tl1C2O6 | 13.593 | 5 | −129.94962 | 0.002 | 0.0053 |
| VASP | r2scan+rvv10 | 600 | K1Tl1C2O6 | 13.593 | 35 | −129.94924 | −0.049 | 0.0059 |
| VASP | r2scan+rvv10 (spin) | 500 | K2V8O21 | 12.804 | 6 | −342.68964 |  | 0.9098 |
| VASP | r2scan+rvv10 | 600 | K2V8O21 | 12.558 | 6 | −342.93001 | −0.016 | 0.0322 |
| VASP | r2scan+rvv10 | 600 | K2V8O21 | 12.558 | 20 | −342.92991 | −0.035 | 0.0319 |
| VASP | r2scan+rvv10 (spin) | 500 | Tl1Ag1C2O6 | 12.368 | 10 | −136.88881 |  | 0.1516 |
| VASP | r2scan+rvv10 | 600 | Tl1Ag1C2O6 | 12.121 | 5 | −136.94589 | 0.011 | 0.0044 |
| VASP | r2scan+rvv10 | 600 | Tl1Ag1C2O6 | 12.121 | 35 | −136.94455 | −0.109 | 0.0055 |
